# A search for the first reaction for F2-1: SrMnAg2I8

Its self-consistent runs, the preliminary ones and those for corrections included. Energies and band edges depend on the cutoff and k-points, and different programs and functionals share no zero
| Program | Functional | Cutoff (eV) | Cell | Å³/atom | k-points | Energy (eV) | Pressure (GPa) | Largest force (eV/Å) |
| --- | --- | --- | --- | --- | --- | --- | --- | --- |
| VASP | r2scan+rvv10 (spin) | 500 | Ag4I4 | 34.133 | 8 | −174.39023 |  | 0.0677 |
| VASP | r2scan+rvv10 | 600 | Ag4I4 | 32.154 | 4 | −174.52111 | 0.019 | 0.0137 |
| VASP | r2scan+rvv10 | 600 | Ag4I4 | 32.154 | 16 | −174.55672 | −0.106 | 0.0187 |
| VASP | r2scan+rvv10 (spin) | 500 | Mn1I2 | 36.923 | 12 | −67.12734 |  | 0.0437 |
| VASP | r2scan+rvv10 (spin) | 600 | Mn1I2 | 33.829 | 7 | −67.17642 | −0.027 | 0.0048 |
| VASP | r2scan+rvv10 (spin) | 600 | Mn1I2 | 33.783 | 7 | −67.17637 | −0.005 | 0.0010 |
| VASP | r2scan+rvv10 (spin) | 500 | Mn2I4 | 33.783 | 13 | −134.33515 |  | 0.0160 |
| VASP | r2scan+rvv10 (spin) | 500 | Mn1I2 | 33.783 | 14 | −67.16608 |  | 0.0039 |
| VASP | r2scan+rvv10 (spin) | 500 | Mn1I2 | 33.783 | 12 | −67.16227 |  | 0.0032 |
| VASP | r2scan+rvv10 (spin) | 500 | Mn2I4 | 33.783 | 7 | −134.33690 |  | 0.0056 |
| VASP | r2scan+rvv10 (spin) | 500 | Mn2I4 | 33.783 | 16 | −134.33542 |  | 0.0162 |
| VASP | r2scan+rvv10 (spin) | 600 | Mn1I2 | 33.783 | 31 | −67.17980 | −0.011 | 0.0030 |
| VASP | r2scan+rvv10 (spin) | 500 | Sr4I8 | 43.413 | 6 | −296.23889 |  | 0.0494 |
| VASP | r2scan+rvv10 | 600 | Sr4I8 | 42.576 | 5 | −296.23438 | −0.005 | 0.0043 |
| VASP | r2scan+rvv10 | 600 | Sr4I8 | 42.576 | 15 | −296.26948 | −0.051 | 0.0083 |
| VASP | r2scan+rvv10 (spin) | 500 | Pt4I12 | 35.520 | 6 | −499.08202 |  | 0.1230 |
| VASP | r2scan+rvv10 | 600 | Pt4I12 | 33.510 | 6 | −499.22944 | −0.034 | 0.0006 |
| VASP | r2scan+rvv10 | 600 | Pt4I12 | 33.510 | 26 | −499.31003 | −0.059 | 0.0596 |
| VASP | r2scan+rvv10 | 600 | Pt4I12 | 33.510 | 15 | −499.30824 | −0.066 | 0.0595 |
| VASP | r2scan+rvv10 (spin) | 500 | Pt8I32 | 37.440 | 3 | −1193.79534 |  | 0.0998 |
| VASP | r2scan+rvv10 | 600 | Pt8I32 | 35.059 | 3 | −1194.17066 | 0.003 | 0.0079 |
| VASP | r2scan+rvv10 | 600 | Pt8I32 | 35.059 | 14 | −1194.18782 | 0.006 | 0.0238 |
| VASP | r2scan+rvv10 | 600 | Pt8I32 | 35.059 | 8 | −1194.18730 | 0.005 | 0.0238 |
| VASP | r2scan+rvv10 (spin) | 500 | Mn1I2 | 36.247 | 8 | −67.14317 |  | 0.0378 |
| VASP | r2scan+rvv10 (spin) | 600 | Mn1I2 | 34.317 | 8 | −67.14435 | −0.008 | 0.0014 |
| VASP | r2scan+rvv10 (spin) | 500 | Mn2I4 | 34.317 | 13 | −134.32696 |  | 0.0137 |
| VASP | r2scan+rvv10 (spin) | 500 | Mn1I2 | 34.317 | 10 | −67.16322 |  | 0.0173 |
| VASP | r2scan+rvv10 (spin) | 500 | Mn1I2 | 34.317 | 8 | −67.16293 |  | 0.0169 |
| VASP | r2scan+rvv10 (spin) | 500 | Mn2I4 | 34.317 | 5 | −134.32331 |  | 0.0186 |
| VASP | r2scan+rvv10 (spin) | 500 | Mn1I2 | 34.317 | 10 | −67.15896 |  | 0.0173 |
| VASP | r2scan+rvv10 (spin) | 500 | Mn2I4 | 34.317 | 21 | −134.33127 |  | 0.0126 |
| VASP | r2scan+rvv10 (spin) | 500 | Mn1I2 | 34.317 | 20 | −67.16371 |  | 0.0177 |
| VASP | r2scan+rvv10 (spin) | 600 | Mn1I2 | 34.317 | 28 | −67.17629 | −0.173 | 0.0170 |
| VASP | r2scan+rvv10 (spin) | 500 | Pt12I32 | 35.833 | 3 | −1399.19762 |  | 0.2105 |
| VASP | r2scan+rvv10 | 600 | Pt12I32 | 33.946 | 3 | −1399.55109 | 0.046 | 0.0078 |
| VASP | r2scan+rvv10 | 600 | Pt12I32 | 33.946 | 7 | −1399.87904 | −0.001 | 0.1393 |
| VASP | r2scan+rvv10 | 600 | Pt12I32 | 33.946 | 6 | −1399.93979 | −0.007 | 0.1798 |
